# A search under pressure: Zn3Ag2As2O9

DFT here is VASP in r²SCAN+rVV10.

S31 at 5 GPa, as DFT relaxed it:
P-1; a 5.392, b 5.709, c 12.626, α 97.5, β 100.8, γ 95.3
Zn 2i 0.326 0.352 0.256
Zn 2i 0.969 0.709 0.314
Zn 2i 0.462 0.838 0.179
Ag 2i 0.463 0.242 0.548
Ag 2i 0.865 0.813 0.027
As 2i 0.896 0.220 0.393
As 2i 0.274 0.679 0.894
O 2i 0.742 0.959 0.320
O 2i 0.124 0.776 0.477
O 2i 0.729 0.429 0.339
O 2i 0.206 0.245 0.383
O 2i 0.276 0.679 0.266
O 2i 0.457 0.170 0.132
O 2i 0.974 0.188 0.160
O 2i 0.261 0.387 0.843
O 2i 0.719 0.314 0.972
Zn has 5 O at 1.88–2.20 Å; Ag has 5 O at 2.28–2.66 Å; As has 4 O at 1.67–1.73 Å; Ag–Ag contacts of 2.71 Å.

VASP's OSZICAR for S31 at 5 GPa, and the stress from its OUTCAR, to which the script adds a correction for the finite basis (the Pulay stress):
       N       E                     dE             d eps       ncg     rms          rms(c)
DAV:   1    -0.327718565908E+03   -0.32772E+03   -0.82223E+00 13536   0.386E+01    0.298E+00
DAV:   2    -0.327597208826E+03    0.12136E+00   -0.14302E+00 13256   0.315E+01    0.131E+00
DAV:   3    -0.327606906642E+03   -0.96978E-02   -0.20611E-01 14728   0.769E+00    0.679E-01
DAV:   4    -0.327604951519E+03    0.19551E-02   -0.25905E-02 14344   0.447E+00    0.245E-01
DAV:   5    -0.327604771619E+03    0.17990E-03   -0.73191E-03 15840   0.131E+00    0.523E-02
DAV:   6    -0.327605054488E+03   -0.28287E-03   -0.25781E-03 11120   0.720E-01    0.367E-02
DAV:   7    -0.327605034228E+03    0.20260E-04   -0.71823E-04  9952   0.637E-01    0.195E-02
DAV:   8    -0.327605011138E+03    0.23090E-04   -0.14012E-04 12496   0.168E-01    0.105E-02
DAV:   9    -0.327604999500E+03    0.11639E-04   -0.45279E-05  7704   0.149E-01    0.317E-03
DAV:  10    -0.327604997578E+03    0.19221E-05   -0.90657E-06  6000   0.537E-02
   1 F= -.32760500E+03 E0= -.32760500E+03  d E =-.654285E-52
  in kB      46.25784    46.55624    46.23673     0.21569     0.04751    -0.07572
  external pressure =       46.35 kB  Pullay stress =        0.00 kB

S2 at 5 GPa, as DFT relaxed it:
P1; a 5.582, b 5.632, c 6.416, α 96.9, β 109.3, γ 95.4
Zn 0.053 0.955 0.899
Zn 0.307 0.585 0.675
Zn 0.789 0.340 0.594
Ag 0.685 0.770 0.342
Ag 0.172 0.527 0.126
As 0.228 0.051 0.454
As 0.639 0.258 0.047
O 0.405 0.323 0.467
O 0.002 0.639 0.736
O 0.804 0.192 0.874
O 0.440 0.023 0.060
O 0.492 0.497 0.962
O 0.856 0.377 0.302
O 0.433 0.853 0.553
O 0.020 0.916 0.203
O 0.069 0.116 0.630
Zn has 4 or 5 O at 1.90–2.10 Å; Ag has 6 O at 2.29–2.74 Å; As has 4 O at 1.67–1.72 Å.

VASP's OSZICAR for S2 at 5 GPa, and the stress from its OUTCAR, to which the script adds a correction for the finite basis (the Pulay stress):
       N       E                     dE             d eps       ncg     rms          rms(c)
DAV:   1    -0.163820053011E+03   -0.16382E+03   -0.35704E+00 12224   0.186E+01    0.213E+00
DAV:   2    -0.163764218017E+03    0.55835E-01   -0.47658E-01 13448   0.173E+01    0.914E-01
DAV:   3    -0.163764932336E+03   -0.71432E-03   -0.63513E-02 15384   0.396E+00    0.499E-01
DAV:   4    -0.163764516387E+03    0.41595E-03   -0.80464E-03 15432   0.939E-01    0.173E-01
DAV:   5    -0.163764256578E+03    0.25981E-03   -0.89598E-04 15504   0.473E-01    0.558E-02
DAV:   6    -0.163764183090E+03    0.73488E-04   -0.21496E-04 14760   0.216E-01    0.175E-02
DAV:   7    -0.163764182038E+03    0.10520E-05   -0.20455E-05  8896   0.733E-02
   1 F= -.16376418E+03 E0= -.16376418E+03  d E =-.333022E-13
  in kB      46.30153    46.39605    46.09950    -0.05412     0.10075     0.10417
  external pressure =       46.27 kB  Pullay stress =        0.00 kB

S4 at 5 GPa, as DFT relaxed it:
P-1; a 5.561, b 5.638, c 12.229, α 79.8, β 84.6, γ 85.5
Zn 2i 0.328 0.965 0.776
Zn 2i 0.812 0.702 0.823
Zn 2i 0.703 0.312 0.674
Ag 2i 0.703 0.873 0.545
Ag 2i 0.217 0.883 0.051
As 2i 0.303 0.415 0.892
As 2i 0.192 0.608 0.599
O 2i 0.666 0.011 0.771
O 2i 0.112 0.732 0.470
O 2i 0.141 0.220 0.842
O 2i 0.556 0.476 0.809
O 2i 0.137 0.687 0.886
O 2i 0.929 0.572 0.681
O 2i 0.321 0.835 0.641
O 2i 0.375 0.356 0.606
O 2i 0.630 0.715 0.980
Zn has 4 or 5 O at 1.89–2.15 Å; Ag has 6 O at 2.33–2.72 Å; As has 4 O at 1.68–1.72 Å.

VASP's OSZICAR for S4 at 5 GPa, and the stress from its OUTCAR, to which the script adds a correction for the finite basis (the Pulay stress):
       N       E                     dE             d eps       ncg     rms          rms(c)
DAV:   1    -0.327642602082E+03   -0.32764E+03   -0.85951E+00 12112   0.393E+01    0.312E+00
DAV:   2    -0.327494328141E+03    0.14827E+00   -0.16228E+00 12064   0.320E+01    0.129E+00
DAV:   3    -0.327506364846E+03   -0.12037E-01   -0.18709E-01 14056   0.568E+00    0.708E-01
DAV:   4    -0.327504074218E+03    0.22906E-02   -0.23375E-02 13008   0.470E+00    0.202E-01
DAV:   5    -0.327504130971E+03   -0.56752E-04   -0.87126E-03 13816   0.167E+00    0.666E-02
DAV:   6    -0.327504337568E+03   -0.20660E-03   -0.20849E-03 11856   0.638E-01    0.341E-02
DAV:   7    -0.327504317691E+03    0.19878E-04   -0.68340E-04  9800   0.613E-01    0.200E-02
DAV:   8    -0.327504308712E+03    0.89785E-05   -0.11679E-04  9520   0.288E-01    0.661E-03
DAV:   9    -0.327504313126E+03   -0.44142E-05   -0.71982E-05  8352   0.107E-01
   1 F= -.32750431E+03 E0= -.32750431E+03  d E =-.673173E-23
  in kB      45.39557    45.78862    45.29478    -0.29576     0.08942    -0.43916
  external pressure =       45.49 kB  Pullay stress =        0.00 kB

S1 at 5 GPa, as DFT relaxed it:
P1; a 5.450, b 5.682, c 6.577, α 106.0, β 100.3, γ 97.2
Zn 0.469 0.539 0.699
Zn 0.844 0.233 0.815
Zn 0.207 0.975 0.543
Ag 0.587 0.841 0.297
Ag 0.395 0.334 0.092
As 0.022 0.810 0.980
As 0.921 0.419 0.404
O 0.496 0.214 0.711
O 0.828 0.321 0.135
O 0.204 0.970 0.228
O 0.078 0.998 0.826
O 0.129 0.543 0.883
O 0.923 0.174 0.503
O 0.721 0.596 0.507
O 0.707 0.762 0.968
O 0.216 0.606 0.477
Zn has 4 or 5 O at 1.87–2.12 Å; Ag has 4 or 5 O at 2.31–2.64 Å; As has 4 O at 1.66–1.72 Å.

VASP's OSZICAR for S1 at 5 GPa, and the stress from its OUTCAR, to which the script adds a correction for the finite basis (the Pulay stress):
       N       E                     dE             d eps       ncg     rms          rms(c)
DAV:   1    -0.163817038086E+03   -0.16382E+03   -0.34013E+00 12728   0.200E+01    0.211E+00
DAV:   2    -0.163763288443E+03    0.53750E-01   -0.47902E-01 13544   0.175E+01    0.897E-01
DAV:   3    -0.163764650281E+03   -0.13618E-02   -0.57484E-02 15208   0.377E+00    0.494E-01
DAV:   4    -0.163764305368E+03    0.34491E-03   -0.81169E-03 14848   0.113E+00    0.161E-01
DAV:   5    -0.163764072775E+03    0.23259E-03   -0.93447E-04 14992   0.610E-01    0.462E-02
DAV:   6    -0.163764030050E+03    0.42726E-04   -0.21883E-04 14520   0.254E-01    0.183E-02
DAV:   7    -0.163764034758E+03   -0.47085E-05   -0.26575E-05 10176   0.985E-02
   1 F= -.16376403E+03 E0= -.16376403E+03  d E =-.214671E-32
  in kB      46.78536    46.85215    46.89773    -0.01435    -0.03438    -0.00173
  external pressure =       46.85 kB  Pullay stress =        0.00 kB

Zn7As2O12 at 5 GPa, as DFT relaxed it:
Imma; a 5.778, b 17.951, c 8.355, α 90.0, β 90.0, γ 90.0
Zn 8h 0.500 0.429 0.868
Zn 8g 0.250 0.409 0.250
Zn 8h 0.000 0.336 0.980
Zn 4c 0.750 0.250 0.250
As 4e 0.000 0.250 0.623
As 4a 0.000 0.500 0.000
O 16j 0.778 0.426 0.996
O 8i 0.742 0.250 0.991
O 8h 0.000 0.008 0.218
O 8h 0.500 0.170 0.276
O 8h 0.000 0.328 0.737
Zn has 4 or 6 O at 1.90–2.17 Å; As has 4 or 6 O at 1.69–1.85 Å.

VASP's OSZICAR for Zn7As2O12 at 5 GPa, and the stress from its OUTCAR, to which the script adds a correction for the finite basis (the Pulay stress):
       N       E                     dE             d eps       ncg     rms          rms(c)
DAV:   1    -0.382249479028E+03   -0.38225E+03   -0.10433E+01 11096   0.323E+01    0.316E+00
DAV:   2    -0.382110340337E+03    0.13914E+00   -0.12309E+00  9432   0.294E+01    0.127E+00
DAV:   3    -0.382126722656E+03   -0.16382E-01   -0.25986E-01 10664   0.907E+00    0.615E-01
DAV:   4    -0.382123298867E+03    0.34238E-02   -0.37269E-02 10256   0.556E+00    0.268E-01
DAV:   5    -0.382122511448E+03    0.78742E-03   -0.90500E-03 11488   0.133E+00    0.677E-02
DAV:   6    -0.382122908107E+03   -0.39666E-03   -0.50050E-03  8104   0.135E+00    0.469E-02
DAV:   7    -0.382122890009E+03    0.18099E-04   -0.13979E-03  7584   0.938E-01    0.214E-02
DAV:   8    -0.382122878860E+03    0.11148E-04   -0.32950E-04  8968   0.256E-01    0.154E-02
DAV:   9    -0.382122855518E+03    0.23342E-04   -0.47830E-05  6288   0.109E-01    0.881E-03
DAV:  10    -0.382122812949E+03    0.42569E-04   -0.48758E-06  4520   0.121E-01    0.383E-03
DAV:  11    -0.382122812539E+03    0.40970E-06   -0.62848E-06  4376   0.571E-02
   1 F= -.38212281E+03 E0= -.38212281E+03  d E =-.104762E-21
  in kB      46.32732    46.47203    46.50822     0.00000    -0.00000     0.00000
  external pressure =       46.44 kB  Pullay stress =        0.00 kB

Ag3AsO4 at 5 GPa, as DFT relaxed it:
R3c; a 7.743, b 7.743, c 11.903, α 90.0, β 90.0, γ 120.0
Ag 18b 0.570 0.684 0.400
As 6a 0.333 0.667 0.172
O 18b 0.100 0.509 0.221
O 6a 0.333 0.667 0.031
Ag has 4 O at 2.23–2.56 Å; As has 4 O at 1.68–1.70 Å.

VASP's OSZICAR for Ag3AsO4 at 5 GPa, and the stress from its OUTCAR, to which the script adds a correction for the finite basis (the Pulay stress):
       N       E                     dE             d eps       ncg     rms          rms(c)
DAV:   1    -0.199269381848E+03   -0.19927E+03   -0.42727E+00  4064   0.169E+01    0.225E+00
DAV:   2    -0.199230918067E+03    0.38464E-01   -0.43004E-01  4592   0.653E+00    0.125E+00
DAV:   3    -0.199227156855E+03    0.37612E-02   -0.39757E-02  4912   0.134E+00    0.542E-01
DAV:   4    -0.199226223522E+03    0.93333E-03   -0.50685E-03  4280   0.856E-01    0.134E-01
DAV:   5    -0.199226090025E+03    0.13350E-03   -0.14645E-03  4792   0.354E-01    0.403E-02
DAV:   6    -0.199226129448E+03   -0.39423E-04   -0.12383E-04  4056   0.845E-02    0.179E-02
DAV:   7    -0.199226134085E+03   -0.46368E-05   -0.47831E-06  2152   0.305E-02
   1 F= -.19922613E+03 E0= -.19922613E+03  d E =-.612045E-13
  in kB      44.12477    44.12477    44.03221     0.00000     0.00000    -0.00000
  external pressure =       44.09 kB  Pullay stress =        0.00 kB
